# Local structure and the atoms' vibrations: MnVFeCl8, polymorph S30

The nominal charges in MnVFeCl8 are Mn +2, V +4, Fe +2 and Cl -1.

Local structure and the atoms' vibrations of polymorph S30: near contacts, from the learned potential's harmonic phonons
| Pair | Contacts in the primitive cell | Mean length (Å) | Static variance (Å²) | Thermal σ² at 20 K (Å²) | At 300 K | Range of lengths (Å) | Range of σ² at 300 K |
| --- | --- | --- | --- | --- | --- | --- | --- |
| V–Cl | 24 | 2.377 | 0.0015 | 0.0029 | 0.0055 | 2.326 to 2.440 | 0.0045 to 0.0064 |
| Mn–Cl | 24 | 2.520 | 0.0037 | 0.0038 | 0.0096 | 2.437 to 2.618 | 0.0066 to 0.0140 |
| Fe–Cl | 24 | 2.386 | 0.0022 | 0.0033 | 0.0072 | 2.335 to 2.478 | 0.0054 to 0.0101 |

The atoms' vibrations in S30, where β is the reduced partition function ratio for a nominal isotope one unit heavier than the element's mean mass
| Element | Kinetic energy at 300 K (meV) | Mean force constant (N/m) | 1000 ln β per mass unit at 300 K | At 600 K |
| --- | --- | --- | --- | --- |
| Cl | 41.85 | 88 | 3.26 | 0.83 |
| V | 43.43 | 195 | 3.46 | 0.89 |
| Mn | 40.99 | 98 | 1.53 | 0.39 |
| Fe | 41.86 | 140 | 2.09 | 0.53 |

Limits and warnings
The motion is harmonic, so the peaks are symmetric. These values have no error bar of their own.
The potential has no spins, so magnetic order, its heat capacity and its coupling to the lattice are left out.
For Mn in S30 41% of the rms force isn't harmonic at 600 K, so that element's motion is rough from there.
No separate long-range electric term is added to the phonons, so the splitting of longitudinal from transverse optical modes is missing at Γ and rough near it.

Wall time and hardware
The phonons, the pair distributions and the neutron spectra together, in the learned potential, for S30 (44 atoms in the cell): 45 s on one H100 and 20 CPU cores, both shared with up to five other calculations.
